# A shear to the peak of the stress for S116: MnSn4HN3

Its self-consistent runs, the preliminary ones and those for corrections included. Energies and band edges depend on the cutoff and k-points, and different programs and functionals share no zero
| Program | Functional | Cutoff (eV) | Cell | Å³/atom | k-points | Energy (eV) | Pressure (GPa) | Largest force (eV/Å) |
| --- | --- | --- | --- | --- | --- | --- | --- | --- |
| Our DFT code | r2scan+rvv10 (spin) | 500 | Mn2Sn8N6H2 | 18.124 | 13 | −58439.61385 | −0.553 | 0.2909 |
| Our DFT code | r2scan+rvv10 (spin) | 500 | Mn2Sn8N6H2 | 18.028 | 41 | −58439.62114 | 0.001 | 0.0036 |
| Our DFT code | r2scan+rvv10 (spin) | 500 | Mn2Sn8N6H2 | 18.028 | 80 | −58439.63611 | −0.005 | 0.0451 |
| Our DFT code | r2scan+rvv10 (spin) | 500 | Mn2Sn8N6H2 | 18.028 | 122 | −58439.62323 | −0.023 | 0.0008 |
| Our DFT code | r2scan+rvv10 (spin) | 500 | Mn2Sn8N6H2 | 18.208 | 122 | −58439.60934 | −0.647 | 0.0003 |
| Our DFT code | r2scan+rvv10 (spin) | 500 | Mn2Sn8N6H2 | 18.208 | 122 | −58439.61247 | −0.519 | 0.0021 |
| Our DFT code | r2scan+rvv10 (spin) | 500 | Mn2Sn8N6H2 | 18.208 | 122 | −58439.61263 | −0.529 | 0.0017 |
| Our DFT code | r2scan+rvv10 (spin) | 500 | Mn2Sn8N6H2 | 18.028 | 122 | −58439.62128 | −0.025 | 0.0007 |
| Our DFT code | r2scan+rvv10 (spin) | 500 | Mn2Sn8N6H2 | 18.028 | 122 | −58439.62086 | −0.084 | 0.0005 |
| Our DFT code | r2scan+rvv10 (spin) | 500 | Mn2Sn8N6H2 | 18.018 | 122 | −58439.62331 | 0.001 | 0.0009 |
| Our DFT code | r2scan+rvv10 (spin) | 500 | Mn2Sn8N6H2 | 17.990 | 122 | −58439.57865 | 0.022 | 0.0015 |
| Our DFT code | r2scan+rvv10 (spin) | 500 | Mn2Sn8N6H2 | 18.003 | 122 | −58439.57889 | −0.000 | 0.0007 |
| Our DFT code | r2scan+rvv10 (spin) | 500 | Mn2Sn8N6H2 | 17.983 | 122 | −58439.43636 | −0.096 | 0.0006 |
| Our DFT code | r2scan+rvv10 (spin) | 500 | Mn2Sn8N6H2 | 17.953 | 122 | −58439.43645 | −0.001 | 0.0019 |
| Our DFT code | r2scan+rvv10 (spin) | 500 | Mn2Sn8N6H2 | 17.903 | 122 | −58439.20304 | −0.091 | 0.0006 |
| Our DFT code | r2scan+rvv10 (spin) | 500 | Mn2Sn8N6H2 | 17.878 | 122 | −58439.20313 | −0.006 | 0.0010 |
| Our DFT code | r2scan+rvv10 (spin) | 500 | Mn2Sn8N6H2 | 17.802 | 122 | −58438.90976 | −0.141 | 0.0015 |
| Our DFT code | r2scan+rvv10 (spin) | 500 | Mn2Sn8N6H2 | 17.754 | 122 | −58438.91718 | −0.050 | 0.0010 |
| Our DFT code | r2scan+rvv10 (spin) | 500 | Mn2Sn8N6H2 | 17.707 | 122 | −58439.08911 | 0.444 | 0.0013 |
| Our DFT code | r2scan+rvv10 (spin) | 500 | Mn2Sn8N6H2 | 17.740 | 122 | −58439.09940 | 0.321 | 0.0012 |
| Our DFT code | r2scan+rvv10 (spin) | 500 | Mn2Sn8N6H2 | 17.890 | 122 | −58439.12045 | −0.066 | 0.0021 |
| Our DFT code | r2scan+rvv10 (spin) | 500 | Mn2Sn8N6H2 | 17.853 | 122 | −58439.12071 | −0.019 | 0.0010 |
| Our DFT code | r2scan+rvv10 (spin) | 500 | Mn2Sn8N6H2 | 17.851 | 122 | −58439.12215 | −0.002 | 0.0017 |
| Our DFT code | r2scan+rvv10 (spin) | 500 | Mn2Sn8N6H2 | 17.915 | 122 | −58439.33024 | 0.007 | 0.0020 |
| Our DFT code | r2scan+rvv10 (spin) | 500 | Mn2Sn8N6H2 | 17.840 | 122 | −58439.05915 | −0.048 | 0.0009 |
| Our DFT code | r2scan+rvv10 (spin) | 500 | Mn2Sn8N6H2 | 17.824 | 122 | −58439.05967 | −0.005 | 0.0009 |
| Our DFT code | r2scan+rvv10 (spin) | 500 | Mn2Sn8N6H2 | 17.851 | 122 | −58439.13297 | 0.001 | 0.0004 |
| Our DFT code | r2scan+rvv10 (spin) | 500 | Mn2Sn8N6H2 | 17.798 | 122 | −58438.98508 | −0.024 | 0.0014 |
| Our DFT code | r2scan+rvv10 (spin) | 500 | Mn2Sn8N6H2 | 17.787 | 122 | −58438.98588 | −0.003 | 0.0006 |
